# Charges and bonding: Eu3Nb4CrO16, polymorph S4

The nominal charges in Eu3Nb4CrO16 are Eu +3, Nb +5, Cr +3 and O -2.

Charges and bonding of Eu3Nb4CrO16 in polymorph S4
Structure: S4 (Cc), 48 atoms
Spins: collinear, with opposed sublattices, the lowest order found in this cell; U − J: Cr 2.9 eV, Eu 5.6 eV, as calculated in VASP for this composition (for Cr chosen within the range tried to match half of HSE06's gap; for Eu chosen within the range tried to match HSE06's gap)
No gap as relaxed, with no U and the relaxation's own spin order: S4 (Cc)
Method: Bader basins of the density in r²SCAN+U with rVV10, by critic2

Bader charges (e) and basin volumes (Å³), as each element's mean (± is the change with lighter settings and to HSE06, and at least 0.01)
Eu: +2.22 ± 0.01, nominal charge +3, volume 14.2
Nb: +2.81 ± 0.06, nominal charge +5, volume 9.5, sites from +2.79 to +2.83
Cr: +1.96 ± 0.02, nominal charge +3, volume 7.6
O: -1.24 ± 0.02, nominal charge -2, volume 12.9, sites from -1.30 to -1.18
Nominal charges are assumed with the formula, for every polymorph alike, and need not be this structure's oxidation states

Hirshfeld charges (e), as each element's mean
Eu +0.67, Nb +0.89, Cr +0.61, O -0.38

Least density on the line between neighbours (e/Å³), as a mean, with their mean distance and the ELF there
Nb–O: 0.86 at 2.02 Å, ELF 0.27
Cr–O: 0.59 at 1.97 Å, ELF 0.14
Eu–O: 0.35 at 2.41 Å, ELF 0.12

Range of the smooth density's electrostatic energy at the nuclei, among each element's sites (eV; not core levels: no exchange, correlation or one-centre terms)
Eu 0.38, Nb 0.70, Cr 0.00, O 1.16

Moments of 0.1 μB or more, in spheres (radii Cr 0.88 Å, Eu 1.05 Å; the spin outside is missed, so projected moments can be larger)
Eu +5.93, -5.93, -5.93, +5.93, -5.93, +5.93; Cr +2.41, +2.41

Wall time and hardware
r²SCAN+rVV10+U, self-consistent (for the charges; the 3 passes that it took to settle the electrons), in VASP at 600 eV, 48 atoms of S4 (Cc), 11 k-points, 280 bands: 9018 s on 60 CPU cores (AMD EPYC)
r²SCAN+rVV10+U, self-consistent (for the charges), in VASP at 600 eV, 48 atoms of S4 (Cc), 11 k-points, 285 bands: 2158 s on 60 CPU cores (AMD EPYC)
r²SCAN+rVV10+U, ELF of converged orbitals (for the charges), in VASP at 600 eV, 48 atoms of S4 (Cc), 11 k-points, 285 bands: 15 s on 60 CPU cores (AMD EPYC)
r²SCAN+U, self-consistent (for the charges' error bars; the 4 passes that it took to settle the electrons), in VASP at 500 eV, 48 atoms of S4 (Cc), 4 k-points, 278 bands: 12248 s on 16 CPU cores (AMD EPYC)
HSE06, self-consistent from converged r²SCAN+U orbitals (for the charges' error bars), in VASP at 500 eV, 48 atoms of S4 (Cc), 4 k-points, 240 bands: 8010 s on 16 CPU cores (AMD EPYC)
Bader basins in critic2, 48 atoms of S4 (Cc), grid 80×80×300: 3.8 s with 16 CPU threads (AMD EPYC)
Hirshfeld charges in critic2, 48 atoms of S4 (Cc), grid 80×80×300: 10.1 s with 16 CPU threads (AMD EPYC)
